# A search for the first reaction for S1: CaNi5Sn3

Its self-consistent runs, the preliminary ones and those for corrections included. Energies and band edges depend on the cutoff and k-points, and different programs and functionals share no zero
| Program | Functional | Cutoff (eV) | Cell | Å³/atom | k-points | Energy (eV) | Pressure (GPa) | Largest force (eV/Å) |
| --- | --- | --- | --- | --- | --- | --- | --- | --- |
| VASP | r2scan+rvv10 (spin) | 500 | Ca2Sn2 | 30.425 | 16 | −75.04416 |  | 0.0323 |
| VASP | r2scan+rvv10 | 600 | Ca2Sn2 | 29.888 | 18 | −75.06948 | −0.022 | 0.0124 |
| VASP | r2scan+rvv10 | 600 | Ca2Sn2 | 29.888 | 161 | −75.07661 | 0.008 | 0.0119 |
| VASP | r2scan+rvv10 (spin) | 500 | Ni12Sn8 | 14.870 | 10 | −347.39675 |  | 0.0632 |
| VASP | r2scan+rvv10 (spin) | 600 | Ni12Sn8 | 14.697 | 10 | −347.74503 | −0.058 | 0.0074 |
| VASP | r2scan+rvv10 | 500 | Ni12Sn8 | 14.697 | 24 | −347.37203 |  | 0.0500 |
| VASP | r2scan+rvv10 (spin) | 500 | Ni12Sn8 | 14.697 | 24 | −347.37202 |  | 0.0490 |
| VASP | r2scan+rvv10 (spin) | 500 | Ni12Sn8 | 14.697 | 24 | −347.37202 |  | 0.0489 |
| VASP | r2scan+rvv10 (spin) | 600 | Ni12Sn8 | 14.697 | 40 | −347.75356 | −0.021 | 0.0400 |
| VASP | r2scan+rvv10 (spin) | 600 | Ni12Sn8 | 14.697 | 40 | −347.75356 | −0.040 | 0.0398 |
| VASP | r2scan+rvv10 (spin) | 500 | Ca2Ni8Sn4 | 16.272 | 6 | −223.82450 |  | 0.0944 |
| VASP | r2scan+rvv10 | 600 | Ca2Ni8Sn4 | 16.051 | 9 | −224.19470 | 0.091 | 0.0124 |
| VASP | r2scan+rvv10 (spin) | 500 | Ca2Ni8Sn4 | 16.051 | 18 | −223.87950 |  | 0.0560 |
| VASP | r2scan+rvv10 | 500 | Ca2Ni8Sn4 | 16.051 | 18 | −223.87949 |  | 0.0526 |
| VASP | r2scan+rvv10 | 600 | Ca2Ni8Sn4 | 16.051 | 30 | −224.16965 | 0.117 | 0.0433 |
| VASP | r2scan+rvv10 (spin) | 500 | Mg4O8 | 9.434 | 8 | −85.56784 |  | 0.1088 |
| VASP | r2scan+rvv10 | 600 | Mg4O8 | 9.289 | 6 | −85.58660 | 0.085 | 0.0065 |
| VASP | r2scan+rvv10 | 600 | Mg4O8 | 9.289 | 22 | −85.58614 | 0.089 | 0.0067 |
| VASP | r2scan+rvv10 (spin) | 500 | Mg1O1 | 9.263 | 16 | −15.89598 |  | 0.0000 |
| VASP | r2scan+rvv10 | 600 | Mg1O1 | 9.173 | 16 | −15.89379 | 0.041 | 0.0000 |
| VASP | r2scan+rvv10 | 600 | Mg1O1 | 9.173 | 47 | −15.89402 | 0.042 | 0.0000 |
| VASP | r2scan+rvv10 (spin) | 500 | Mg12O12 | 9.341 | 7 | −189.66485 |  | 0.0317 |
| VASP | r2scan+rvv10 | 600 | Mg12O12 | 9.227 | 6 | −189.64492 | 0.024 | 0.0032 |
| VASP | r2scan+rvv10 | 600 | Mg12O12 | 9.227 | 14 | −189.64770 | 0.016 | 0.0028 |
| VASP | r2scan+rvv10 (spin) | 500 | Mg8O8 | 9.372 | 8 | −126.07959 |  | 0.0653 |
| VASP | r2scan+rvv10 | 600 | Mg8O8 | 9.251 | 8 | −126.07333 | 0.035 | 0.0068 |
| VASP | r2scan+rvv10 | 600 | Mg8O8 | 9.251 | 21 | −126.07384 | 0.040 | 0.0067 |
| VASP | r2scan+rvv10 (spin) | 500 | Ca4Mg4Sn4 | 26.922 | 9 | −167.82892 |  | 0.0570 |
| VASP | r2scan+rvv10 | 600 | Ca4Mg4Sn4 | 26.574 | 10 | −168.05095 | 0.015 | 0.0047 |
| VASP | r2scan+rvv10 | 600 | Ca4Mg4Sn4 | 26.574 | 18 | −168.05900 | 0.014 | 0.0139 |
| VASP | r2scan+rvv10 (spin) | 500 | Ca3Sn1O1 | 22.487 | 8 | −74.34778 |  | 0.0000 |
| VASP | r2scan+rvv10 | 600 | Ca3Sn1O1 | 22.040 | 8 | −74.36983 | 0.152 | 0.0000 |
| VASP | r2scan+rvv10 | 600 | Ca3Sn1O1 | 22.040 | 19 | −74.38897 | 0.092 | 0.0000 |
| VASP | r2scan+rvv10 (spin) | 500 | Mg31Ni1O32 | 9.252 | 4 | −513.29548 |  | 0.0635 |
| VASP | r2scan+rvv10 (spin) | 600 | Mg31Ni1O32 | 9.163 | 4 | −513.34940 | 0.064 | 0.0037 |
| VASP | r2scan+rvv10 | 500 | Mg31Ni1O32 | 9.163 | 4 | −511.40325 |  | 0.0689 |
| VASP | r2scan+rvv10 (spin) | 500 | Mg31Ni1O32 | 9.163 | 4 | −513.32264 |  | 0.0103 |
| VASP | r2scan+rvv10 (spin) | 600 | Mg31Ni1O32 | 9.163 | 6 | −513.35203 | 0.040 | 0.0033 |
| VASP | r2scan+rvv10 (spin) | 500 | Ni3Sn1 | 12.557 | 10 | −61.93704 |  | 0.0000 |
| VASP | r2scan+rvv10 (spin) | 600 | Ni3Sn1 | 12.435 | 14 | −61.99468 | −0.015 | 0.0000 |
| VASP | r2scan+rvv10 | 500 | Ni3Sn1 | 12.435 | 28 | −61.94406 |  | 0.0000 |
| VASP | r2scan+rvv10 (spin) | 500 | Ni3Sn1 | 12.435 | 28 | −61.94458 |  | 0.0000 |
| VASP | r2scan+rvv10 (spin) | 600 | Ni3Sn1 | 12.435 | 91 | −62.03005 | −0.352 | 0.0000 |
| VASP | r2scan+rvv10 (spin) | 600 | Ni3Sn1 | 12.435 | 91 | −62.03005 | −0.339 | 0.0000 |
| VASP | r2scan+rvv10 (spin) | 500 | Mg1Ni2Sn1 | 14.222 | 10 | −53.97757 |  | 0.0000 |
| VASP | r2scan+rvv10 | 600 | Mg1Ni2Sn1 | 14.106 | 10 | −54.04315 | 0.047 | 0.0000 |
| VASP | r2scan+rvv10 (spin) | 500 | Mg1Ni2Sn1 | 14.106 | 22 | −54.01863 |  | 0.0000 |
| VASP | r2scan+rvv10 | 500 | Mg1Ni2Sn1 | 14.106 | 22 | −54.01864 |  | 0.0000 |
| VASP | r2scan+rvv10 | 600 | Mg1Ni2Sn1 | 14.106 | 73 | −54.06522 | −0.060 | 0.0000 |
